# Optical properties: Pd2SCl6, polymorph S4

The nominal charges in Pd2SCl6 are Pd +4, S -2 and Cl -1.

Optical properties of Pd2SCl6 in polymorph S4
Structure: S4 (P-1), 18 atoms
Method: independent electrons in r²SCAN+rVV10, shifted by 1.33 eV to HSE06's gap
Left out: excitons, local fields (not in the ±; a field response has them), transitions that need a phonon, spin–orbit coupling in the spectrum, bands over 25 eV up


VASP, static dielectric tensor before the shift
     E(ev)        X           Y           Z          XY          YZ          ZX
    0.000000    5.327141    4.257517    6.228515    0.087625    0.104044    0.142565

VASP, HSE06's levels at the band edges (eV)
 k-point     6 :       0.0000    0.0000    0.5000
  band No.  band energies     occupation
     83       0.7130      2.00000
     84       0.9998      2.00000
     85       3.9030      0.00000
     86       4.1300      0.00000
 k-point    11 :       0.5000    0.0000    0.0000
  band No.  band energies     occupation
     83       0.6659      2.00000
     84       0.8181      2.00000
     85       3.5652      0.00000
     86       3.6732      0.00000

Direct transitions in r²SCAN+rVV10, with oscillator strengths f along x, y, z
lowest: 1.310 eV at (-0.4, 0.4, 0.333), (Pd d 76% and Cl p 22%) → (Pd d 69% and Cl p 28%), f = 0.0010, 0.0014, 0.0021
lowest with f ≥ 0.05: 1.603 eV at (0.5, 0, 0), (Pd d 79% and Cl p 19%) → (Pd d 61% and Cl p 28%), f = 0.0268, 0.0002, 0.0597

First and highest prominent peaks of the mean ε₂ below 13 eV
4.86 eV: 6.89, Cl p → Pd d 23% and Pd d → Pd d 19%
7.34 eV: 2.75, Cl p → Pd d 25% and Cl p → Cl p 17%
10.90 eV: 6.01, Cl p → Cl p 20% and Cl p → S p 11%

Colour of daylight after 10 µm (CIELAB)
after the shift: L* 99, a* -24, b* 65
with no shift: L* 0, a* 0, b* 0

Values (± is the change between k-meshes, and at least the last digit)
Gap in r²SCAN+rVV10 (eV): 1.24
Gap in HSE06 (eV): 2.57 ± 0.01
Least direct gap after the shift (eV): 2.64 ± 0.01
Gap in HSE06 with r²SCAN's spin–orbit change (eV): 2.55 ± 0.01
Mean electronic permittivity after the shift: 4.40 ± 0.01
Most that the missing bands could add to it, by the sum rule: 0.29
Mean permittivity with no shift: 5.27
Mean index at 589 nm: 2.208 ± 0.001
Birefringence at 589 nm without local fields: 0.418 ± 0.001
Energy at which absorption first reaches 1 per µm (eV): 2.92 ± 0.01
Absorption 0.5 eV above the least direct gap (1/µm): 3.3 ± 0.7
Exciton's radius in the hydrogen model (Å): 1.3 (under the model's least radius, 8; binding: no value)
Ideal solar efficiency of a 500 nm film (%): 5.8 ± 0.1
Solar limit of a perfect absorber with the same gap (%): 11.3 ± 0.1



Wall time and hardware
Rough PBE steps, only to start the orbitals (for the spectrum), in VASP at 600 eV, 18 atoms of S4 (P-1), 26 k-points, 101 bands: 133 s on 16 CPU cores (AMD EPYC)
r²SCAN+rVV10, self-consistent (for the spectrum), in VASP at 600 eV, 18 atoms of S4 (P-1), 26 k-points, 101 bands: 210 s on 16 CPU cores (AMD EPYC)
r²SCAN+rVV10, dielectric function at the held density (for the spectrum), in VASP at 600 eV, 18 atoms of S4 (P-1), 20 k-points, 224 bands: 206 s on 16 CPU cores (AMD EPYC)
r²SCAN+rVV10, dielectric function at the held density (for the spectrum), in VASP at 600 eV, 18 atoms of S4 (P-1), 38 k-points, 224 bands: 431 s on 16 CPU cores (AMD EPYC)
r²SCAN+rVV10, dipoles at single k-points at the held density (for the spectrum), in VASP at 600 eV, 18 atoms of S4 (P-1), 4 k-points, 112 bands: 46 s on 16 CPU cores (AMD EPYC)
Rough PBE steps, only to start the orbitals (for HSE06's gap), in VASP at 500 eV, 18 atoms of S4 (P-1), 10 k-points, 101 bands: 62 s on 16 CPU cores (Intel(R) Xeon(R) Processor)
r²SCAN, self-consistent (for HSE06's gap), in VASP at 500 eV, 18 atoms of S4 (P-1), 10 k-points, 101 bands: 87 s on 16 CPU cores (Intel(R) Xeon(R) Processor)
r²SCAN, continued with the band edges' points (for HSE06's gap), in VASP at 500 eV, 18 atoms of S4 (P-1), 11 k-points, 101 bands: 157 s on 16 CPU cores (Intel(R) Xeon(R) Processor)
HSE06, self-consistent from converged r²SCAN orbitals (for HSE06's gap), in VASP at 500 eV, 18 atoms of S4 (P-1), 11 k-points, 96 bands: 1814 s on 16 CPU cores (Intel(R) Xeon(R) Processor)
Rough PBE steps, only to start the orbitals (for the error bar of HSE06's gap), in VASP at 500 eV, 18 atoms of S4 (P-1), 4 k-points, 101 bands: 25 s on 16 CPU cores (AMD EPYC)
r²SCAN, self-consistent (for the error bar of HSE06's gap), in VASP at 500 eV, 18 atoms of S4 (P-1), 4 k-points, 101 bands: 37 s on 16 CPU cores (AMD EPYC)
r²SCAN, continued with the band edges' points (for the error bar of HSE06's gap), in VASP at 500 eV, 18 atoms of S4 (P-1), 5 k-points, 104 bands: 68 s on 16 CPU cores (AMD EPYC)
HSE06, self-consistent from converged r²SCAN orbitals (for the error bar of HSE06's gap), in VASP at 500 eV, 18 atoms of S4 (P-1), 5 k-points, 96 bands: 256 s on 16 CPU cores (AMD EPYC)
Rough PBE steps, only to start the orbitals (for the spin–orbit change), in VASP at 500 eV, 18 atoms of S4 (P-1), 8 k-points, 101 bands: 74 s on 16 CPU cores (AMD EPYC)
r²SCAN, self-consistent (for the spin–orbit change), in VASP at 500 eV, 18 atoms of S4 (P-1), 8 k-points, 101 bands: 110 s on 16 CPU cores (AMD EPYC)
r²SCAN, continued with the band edges' points (for the spin–orbit change), in VASP at 500 eV, 18 atoms of S4 (P-1), 8 k-points, 101 bands: 153 s on 16 CPU cores (AMD EPYC)
Rough PBE steps, only to start the orbitals of spinors (for the spin–orbit change), in VASP at 500 eV, 18 atoms of S4 (P-1), 8 k-points, 202 bands: 238 s on 16 CPU cores (AMD EPYC)
r²SCAN with spin–orbit coupling, self-consistent (for the spin–orbit change), in VASP at 500 eV, 18 atoms of S4 (P-1), 8 k-points, 202 bands: 621 s on 16 CPU cores (AMD EPYC)
r²SCAN with spin–orbit coupling, continued with the band edges' points (for the spin–orbit change), in VASP at 500 eV, 18 atoms of S4 (P-1), 8 k-points, 202 bands: 585 s on 16 CPU cores (AMD EPYC)

Further known sources of error: the limited number of empty bands.
